# A search under pressure: Li5H2NO2

DFT here is VASP in r²SCAN+rVV10.

S9 at 20 GPa, as DFT relaxed it:
P-421m; a 3.098, b 3.098, c 12.919, α 90.0, β 90.0, γ 90.0
Li 4d 0.500 0.500 0.332
Li 4d 0.000 0.000 0.834
Li 2a 0.000 0.000 0.000
H 4e 0.320 0.180 0.533
N 2c 0.000 0.500 0.417
O 2c 0.500 0.000 0.917
O 2c 0.500 0.000 0.249
Li has 4 N/O at 1.88–1.90 Å; H has 1 N at 1.01 Å.

VASP's OSZICAR for S9 at 20 GPa, and the stress from its OUTCAR, to which the script adds a correction for the finite basis (the Pulay stress):
       N       E                     dE             d eps       ncg     rms          rms(c)
DAV:   1    -0.122259400022E+03   -0.12226E+03   -0.18932E+00  4840   0.140E+01    0.315E+00
DAV:   2    -0.122237064887E+03    0.22335E-01   -0.29115E-01  5140   0.437E+00    0.186E+00
DAV:   3    -0.122198904192E+03    0.38161E-01   -0.19551E-02  5256   0.235E+00    0.372E-01
DAV:   4    -0.122190363420E+03    0.85408E-02   -0.14035E-02  5480   0.886E-01    0.183E-01
DAV:   5    -0.122188284060E+03    0.20794E-02   -0.23167E-03  5792   0.420E-01    0.122E-01
DAV:   6    -0.122185968433E+03    0.23156E-02   -0.75278E-04  6176   0.667E-01    0.687E-02
DAV:   7    -0.122185945216E+03    0.23217E-04   -0.96221E-04  5096   0.401E-01    0.335E-02
DAV:   8    -0.122186034501E+03   -0.89285E-04   -0.59359E-04  4848   0.169E-01    0.190E-02
DAV:   9    -0.122186049990E+03   -0.15489E-04   -0.18551E-05  4568   0.400E-02    0.101E-02
DAV:  10    -0.122186076898E+03   -0.26908E-04   -0.19322E-06  2740   0.184E-02    0.256E-03
DAV:  11    -0.122186081841E+03   -0.49434E-05   -0.11775E-06  2540   0.110E-02
   1 F= -.12218608E+03 E0= -.12218608E+03  d E =-.222264E-17
  in kB     197.92221   197.92221   196.42896     0.00000     0.00000     0.00000
  external pressure =      197.42 kB  Pullay stress =        0.00 kB

S25 at 20 GPa, as DFT relaxed it:
P21; a 4.315, b 3.016, c 9.639, α 90.0, β 91.6, γ 90.0
Li 2a 0.506 0.113 0.080
Li 2a 0.483 0.107 0.757
Li 2a 0.991 0.120 0.764
Li 2a 0.996 0.615 0.921
Li 2a 0.940 0.166 0.409
H 2a 0.354 0.963 0.378
H 2a 0.565 0.009 0.548
N 2a 0.749 0.177 0.590
O 2a 0.238 0.615 0.762
O 2a 0.255 0.614 0.081
Li has 4 N/O at 1.80–2.04 Å; H has 1 N at 1.02 Å.

VASP's OSZICAR for S25 at 20 GPa, and the stress from its OUTCAR, to which the script adds a correction for the finite basis (the Pulay stress):
       N       E                     dE             d eps       ncg     rms          rms(c)
DAV:   1    -0.122238750266E+03   -0.12224E+03   -0.18996E+00  7632   0.144E+01    0.322E+00
DAV:   2    -0.122224048607E+03    0.14702E-01   -0.24894E-01  8816   0.418E+00    0.188E+00
DAV:   3    -0.122200187375E+03    0.23861E-01   -0.16378E-02  9104   0.181E+00    0.335E-01
DAV:   4    -0.122196005117E+03    0.41823E-02   -0.73275E-03  9320   0.643E-01    0.209E-01
DAV:   5    -0.122195034787E+03    0.97033E-03   -0.10435E-03  9288   0.247E-01    0.140E-01
DAV:   6    -0.122193995704E+03    0.10391E-02   -0.36847E-04  9656   0.322E-01    0.506E-02
DAV:   7    -0.122194003623E+03   -0.79190E-05   -0.35932E-04  9032   0.144E-01    0.184E-02
DAV:   8    -0.122194062687E+03   -0.59065E-04   -0.81005E-05  8056   0.637E-02    0.112E-02
DAV:   9    -0.122194067763E+03   -0.50760E-05   -0.38084E-06  4768   0.278E-02
   1 F= -.12219407E+03 E0= -.12219407E+03  d E =-.255004E-34
  in kB     196.85673   196.54861   197.00270     0.00000     0.00000     0.06940
  external pressure =      196.80 kB  Pullay stress =        0.00 kB

S1 at 20 GPa, as DFT relaxed it:
C2/c; a 26.694, b 4.374, c 4.343, α 90.0, β 98.7, γ 90.0
Li 8f 0.836 0.994 0.605
Li 8f 0.582 0.500 0.327
Li 4e 0.000 0.000 0.250
Li 8f 0.837 0.503 0.094
Li 8f 0.581 0.000 0.826
Li 4e 0.000 0.500 0.750
H 8f 0.733 0.647 0.333
H 8f 0.774 0.364 0.460
N 8f 0.794 0.256 0.311
O 8f 0.541 0.250 0.538
O 8f 0.878 0.750 0.386
Li has 4 N/O at 1.87–1.94 Å; H has 1 N at 1.01 Å.

VASP's OSZICAR for S1 at 20 GPa, and the stress from its OUTCAR, to which the script adds a correction for the finite basis (the Pulay stress):
       N       E                     dE             d eps       ncg     rms          rms(c)
DAV:   1    -0.244461047577E+03   -0.24446E+03   -0.37014E+00  9936   0.147E+01    0.443E+00
DAV:   2    -0.244423325276E+03    0.37722E-01   -0.69737E-01 10640   0.520E+00    0.272E+00
DAV:   3    -0.244341508148E+03    0.81817E-01   -0.34609E-02 11176   0.255E+00    0.499E-01
DAV:   4    -0.244324761565E+03    0.16747E-01   -0.32362E-02 11600   0.967E-01    0.272E-01
DAV:   5    -0.244319434712E+03    0.53269E-02   -0.57768E-03 11616   0.499E-01    0.174E-01
DAV:   6    -0.244315191373E+03    0.42433E-02   -0.13708E-03 12752   0.633E-01    0.127E-01
DAV:   7    -0.244315263092E+03   -0.71719E-04   -0.19293E-03 10344   0.425E-01    0.530E-02
DAV:   8    -0.244315463690E+03   -0.20060E-03   -0.16295E-03 10304   0.208E-01    0.325E-02
DAV:   9    -0.244315438681E+03    0.25008E-04   -0.46387E-05  9672   0.503E-02    0.155E-02
DAV:  10    -0.244315489407E+03   -0.50726E-04   -0.75887E-06  6096   0.248E-02    0.557E-03
DAV:  11    -0.244315485489E+03    0.39177E-05   -0.33800E-06  5704   0.129E-02
   1 F= -.24431549E+03 E0= -.24431549E+03  d E =-.107277E-42
  in kB     195.95748   196.27106   196.08207     0.00000     0.00000     0.12827
  external pressure =      196.10 kB  Pullay stress =        0.00 kB

Li2O at 20 GPa, as DFT relaxed it:
Fm-3m; a 4.328, b 4.328, c 4.328, α 90.0, β 90.0, γ 90.0
Li 8c 0.250 0.750 0.750
O 4b 0.500 0.000 0.000
Li has 4 O at 1.87 Å.

VASP's OSZICAR for Li2O at 20 GPa, and the stress from its OUTCAR, to which the script adds a correction for the finite basis (the Pulay stress):
       N       E                     dE             d eps       ncg     rms          rms(c)
DAV:   1    -0.197322867927E+02   -0.19732E+02   -0.33925E-01  2240   0.269E+00    0.108E+00
DAV:   2    -0.197297379377E+02    0.25489E-02   -0.15102E-02  3376   0.578E-01    0.469E-01
DAV:   3    -0.197289548676E+02    0.78307E-03   -0.23913E-04  2304   0.134E-01    0.228E-01
DAV:   4    -0.197280586389E+02    0.89623E-03   -0.17065E-04  2912   0.123E-01    0.664E-03
DAV:   5    -0.197280228309E+02    0.35808E-04   -0.19945E-06  3008   0.109E-02    0.278E-03
DAV:   6    -0.197279927551E+02    0.30076E-04   -0.52017E-07  2896   0.508E-03    0.484E-04
DAV:   7    -0.197279973151E+02   -0.45600E-05   -0.60347E-09  1904   0.722E-04    0.178E-04
DAV:   8    -0.197279992148E+02   -0.18997E-05   -0.19507E-09  1696   0.346E-04    0.351E-05
DAV:   9    -0.197279995353E+02   -0.32053E-06   -0.28275E-10  1376   0.125E-04
   1 F= -.19728000E+02 E0= -.19728000E+02  d E =-.191784E-57
  in kB     197.38314   197.38314   197.38314     0.00000     0.00000     0.00000
  external pressure =      197.38 kB  Pullay stress =        0.00 kB

LiH2N at 20 GPa, as DFT relaxed it:
Pccn; a 4.726, b 9.586, c 3.721, α 90.0, β 90.0, γ 90.0
Li 8e 0.601 0.071 0.722
H 8e 0.316 0.363 0.589
H 8e 0.967 0.218 0.846
N 8e 0.503 0.376 0.722
Li has 4 N at 1.94–1.98 Å; H has 1 N at 1.02 Å.

VASP's OSZICAR for LiH2N at 20 GPa, and the stress from its OUTCAR, to which the script adds a correction for the finite basis (the Pulay stress):
       N       E                     dE             d eps       ncg     rms          rms(c)
DAV:   1    -0.174061792512E+03   -0.17406E+03   -0.21866E+00  4552   0.997E+00    0.271E+00
DAV:   2    -0.174064369963E+03   -0.25775E-02   -0.83844E-02  5184   0.146E+00    0.145E+00
DAV:   3    -0.174056954019E+03    0.74159E-02   -0.71328E-03  5280   0.472E-01    0.265E-01
DAV:   4    -0.174055472030E+03    0.14820E-02   -0.56807E-04  5704   0.169E-01    0.565E-02
DAV:   5    -0.174055191457E+03    0.28057E-03   -0.82728E-05  5528   0.503E-02    0.192E-02
DAV:   6    -0.174055074425E+03    0.11703E-03   -0.13181E-05  3240   0.171E-02    0.484E-03
DAV:   7    -0.174055085241E+03   -0.10816E-04   -0.15291E-06  2768   0.119E-02    0.169E-03
DAV:   8    -0.174055085585E+03   -0.34415E-06   -0.65558E-07  2616   0.603E-03
   1 F= -.17405509E+03 E0= -.17405509E+03  d E =-.123188E-15
  in kB     194.10081   193.04090   196.84521     0.00000     0.00000     0.00000
  external pressure =      194.66 kB  Pullay stress =        0.00 kB
